# Local structure and the atoms' vibrations: Np4P3Cl7, polymorph S2

The nominal charges in Np4P3Cl7 are Np +4, P -3 and Cl -1.

Local structure and the atoms' vibrations of polymorph S2: near contacts, from PET-OMat's harmonic phonons
| Pair | Contacts in the primitive cell | Mean length (Å) | Static variance (Å²) | Thermal σ² at 20 K (Å²) | At 300 K | Range of lengths (Å) | Range of σ² at 300 K |
| --- | --- | --- | --- | --- | --- | --- | --- |
| P–P | 6 | 2.221 | 0.0006 | 0.0029 | 0.0042 | 2.185 to 2.266 | 0.0033 to 0.0052 |
| Np–P | 48 | 2.916 | 0.0098 | 0.0031 | 0.0091 | 2.799 to 3.144 | 0.0069 to 0.0140 |
| Np–Cl | 49 | 2.800 | 0.0140 | 0.0032 | 0.0097 | 2.624 to 3.219 | 0.0047 to 0.0397 |

The atoms' vibrations in S2, where β is the reduced partition function ratio for a nominal isotope one unit heavier than the element's mean mass
| Element | Kinetic energy at 300 K (meV) | Mean force constant (N/m) | 1000 ln β per mass unit at 300 K | At 600 K |
| --- | --- | --- | --- | --- |
| P | 43.69 | 125 | 5.95 | 1.53 |
| Cl | 40.80 | 58 | 2.15 | 0.54 |
| Np | 39.47 | 131 | not calculated | not calculated |

Limits and warnings
The motion is harmonic, so the peaks are symmetric. These values have no error bar of their own.
For these phonons DFT's structure of S2 was relaxed afresh in PET-OMat, which changed it by −0.8% in volume and up to 0.39 Å in an atom's place. The phonons are those of the result, which can differ from the search's structure too.
With the force constants interpolated between the supercell's own wave vectors, S2 has imaginary modes down to 0.12i THz, which are left out of any sum that meets them. At q = (0, 0, 1/6) in the conventional cell's reciprocal axes, interpolation gives 0.12i THz, and a supercell that holds that wave vector gives 0.12i THz. So the potential has a weak instability there, and values that hang on the lowest modes are unsure.
The potential has no spins, so magnetic order, its heat capacity and its coupling to the lattice are left out.
No separate long-range electric term is added to the phonons, so the splitting of longitudinal from transverse optical modes is missing at Γ and rough near it.

Potential
The potential here is PET-OMat (pet-omat-s v1.0.0), an open one that learned PBE and covers these elements. It has no spin–orbit coupling, and no bar covers that. Np is given a mass of 237.05, and the heat and damage of radioactive decay are left out.

Wall time and hardware
The phonons, the pair distributions and the neutron spectra together, in PET-OMat, for S2 (42 atoms in the cell): 191 s on 60 CPU cores, of which the potential used 32.
